# A shear to the peak of the stress for F1-5: Yb5Tl3F24

Its self-consistent runs, the preliminary ones and those for corrections included. Energies and band edges depend on the cutoff and k-points, and different programs and functionals share no zero. A gap that is reported also takes in k-points off these meshes
| Program | Functional | Cutoff (eV) | Cell | Å³/atom | k-points | Energy (eV) | Band edges on its mesh (eV) | Pressure (GPa) | Largest force (eV/Å) |
| --- | --- | --- | --- | --- | --- | --- | --- | --- | --- |
| Our DFT code | r2scan+rvv10 (spin) | 500 | Tl3Yb5F24 | 11.783 | 14 | −122844.80643 | 7.4000 8.4823 | −0.241 | 0.2050 |
| Our DFT code | r2scan+rvv10 (spin) | 500 | Tl3Yb5F24 | 11.757 | 14 | −122844.85298 | 7.4302 8.5703 | 0.001 | 0.0079 |
| Our DFT code | r2scan+rvv10 (spin) | 500 | Tl3Yb5F24 | 11.757 | 51 | −122844.85293 | 7.4514 8.5585 | 0.001 | 0.0082 |
| Our DFT code | r2scan+rvv10 (spin) | 500 | Tl3Yb5F24 | 11.757 | 26 | −122844.81738 | 7.4496 8.5442 | −0.064 | 0.0013 |
| Our DFT code | r2scan+rvv10 (spin) | 500 | Tl3Yb5F24 | 11.874 | 26 | −122844.80391 | 7.2678 8.3754 | −1.132 | 0.0018 |
| Our DFT code | r2scan+rvv10 (spin) | 500 | Tl3Yb5F24 | 11.874 | 26 | −122844.82455 | 7.2656 8.3726 | −0.938 | 0.0014 |
| Our DFT code | r2scan+rvv10 (spin) | 500 | Tl3Yb5F24 | 11.874 | 26 | −122844.80352 | 7.2621 8.3458 | −1.187 | 0.0015 |
| Our DFT code | r2scan+rvv10 (spin) | 500 | Tl3Yb5F24 | 11.757 | 26 | −122844.82978 | 7.4348 8.5353 | −0.300 | 0.0004 |
| Our DFT code | r2scan+rvv10 (spin) | 500 | Tl3Yb5F24 | 11.757 | 26 | −122844.83874 | 7.4562 8.5617 | 0.023 | 0.0006 |
| Our DFT code | r2scan+rvv10 (spin) | 500 | Tl3Yb5F24 | 11.683 | 26 | −122844.81696 | 7.5405 8.6467 | 0.162 | 0.0009 |
| Our DFT code | r2scan+rvv10 (spin) | 500 | Tl3Yb5F24 | 11.696 | 26 | −122844.83028 | 7.5181 8.6294 | 0.052 | 0.0006 |
| Our DFT code | r2scan+rvv10 (spin) | 500 | Tl3Yb5F24 | 11.738 | 26 | −122844.79892 | 7.4608 8.5643 | −0.221 | 0.0015 |
| Our DFT code | r2scan+rvv10 (spin) | 500 | Tl3Yb5F24 | 11.707 | 26 | −122844.80101 | 7.5054 8.6122 | −0.052 | 0.0013 |
| Our DFT code | r2scan+rvv10 (spin) | 500 | Tl3Yb5F24 | 11.674 | 26 | −122844.78114 | 7.5661 8.6519 | −0.006 | 0.0017 |
| Our DFT code | r2scan+rvv10 (spin) | 500 | Tl3Yb5F24 | 11.533 | 26 | −122844.78163 | 7.7396 8.8384 | 0.574 | 0.0007 |
| Our DFT code | r2scan+rvv10 (spin) | 500 | Tl3Yb5F24 | 11.623 | 26 | −122844.78632 | 7.6207 8.7144 | 0.014 | 0.0016 |
| Our DFT code | r2scan+rvv10 (spin) | 500 | Tl3Yb5F24 | 11.610 | 26 | −122844.80893 | 7.6202 8.7399 | 0.113 | 0.0016 |
| Our DFT code | r2scan+rvv10 (spin) | 500 | Tl3Yb5F24 | 11.623 | 26 | −122844.79425 | 7.5989 8.7026 | 0.001 | 0.0015 |
| Our DFT code | r2scan+rvv10 (spin) | 500 | Tl3Yb5F24 | 11.622 | 26 | −122844.79827 | 7.6042 8.7335 | 0.023 | 0.0007 |
| Our DFT code | r2scan+rvv10 (spin) | 500 | Tl3Yb5F24 | 11.625 | 26 | −122844.81275 | 7.6011 8.7190 | 0.084 | 0.0008 |
| Our DFT code | r2scan+rvv10 (spin) | 500 | Tl3Yb5F24 | 11.654 | 26 | −122844.80346 | 7.5642 8.6644 | −0.085 | 0.0018 |
| Our DFT code | r2scan+rvv10 (spin) | 500 | Tl3Yb5F24 | 11.221 | 26 | −122844.27611 | 8.2704 9.3558 | 2.904 | 0.0010 |
| Our DFT code | r2scan+rvv10 (spin) | 500 | Tl3Yb5F24 | 11.396 | 26 | −122844.50951 | 7.9434 9.0643 | 0.807 | 0.0012 |
| Our DFT code | r2scan+rvv10 (spin) | 500 | Tl3Yb5F24 | 11.522 | 26 | −122844.60787 | 7.7301 8.8504 | −0.066 | 0.0009 |
| Our DFT code | r2scan+rvv10 (spin) | 500 | Tl3Yb5F24 | 11.572 | 26 | −122844.64257 | 7.6828 8.7857 | 0.091 | 0.0021 |
| Our DFT code | r2scan+rvv10 (spin) | 500 | Tl3Yb5F24 | 11.600 | 26 | −122844.64916 | 7.6514 8.7588 | 0.175 | 0.0011 |
| Our DFT code | r2scan+rvv10 (spin) | 500 | Tl3Yb5F24 | 11.692 | 26 | −122844.65931 | 7.5405 8.6397 | 0.124 | 0.0011 |
| Our DFT code | r2scan+rvv10 (spin) | 500 | Tl3Yb5F24 | 11.677 | 26 | −122844.68947 | 7.5507 8.6621 | 0.138 | 0.0015 |
| Our DFT code | r2scan+rvv10 (spin) | 500 | Tl3Yb5F24 | 11.711 | 26 | −122844.69275 | 7.5128 8.6173 | 0.056 | 0.0004 |
| Our DFT code | r2scan+rvv10 (spin) | 500 | Tl3Yb5F24 | 11.722 | 26 | −122844.69522 | 7.4979 8.6029 | 0.041 | 0.0013 |
| Our DFT code | r2scan+rvv10 (spin) | 500 | Tl3Yb5F24 | 11.744 | 26 | −122844.67822 | 7.4680 8.5853 | −0.000 | 0.0009 |
| Our DFT code | r2scan+rvv10 (spin) | 500 | Tl3Yb5F24 | 11.738 | 26 | −122844.70562 | 7.4682 8.6010 | 0.059 | 0.0012 |
| Our DFT code | r2scan+rvv10 (spin) | 500 | Tl3Yb5F24 | 11.744 | 26 | −122844.70614 | 7.4635 8.5904 | 0.047 | 0.0007 |
| Our DFT code | r2scan+rvv10 (spin) | 500 | Tl3Yb5F24 | 11.787 | 26 | −122844.70841 | 7.4158 8.5351 | −0.002 | 0.0021 |
| Our DFT code | r2scan+rvv10 (spin) | 500 | Tl3Yb5F24 | 12.007 | 26 | −122844.25223 | 7.1700 8.2610 | 0.117 | 0.0018 |
| Our DFT code | r2scan+rvv10 (spin) | 500 | Tl3Yb5F24 | 11.908 | 26 | −122844.27918 | 7.3025 8.3882 | 0.127 | 0.0016 |
| Our DFT code | r2scan+rvv10 (spin) | 500 | Tl3Yb5F24 | 11.897 | 26 | −122844.28127 | 7.3105 8.3989 | 0.040 | 0.0018 |
| Our DFT code | r2scan+rvv10 (spin) | 500 | Tl3Yb5F24 | 11.898 | 26 | −122844.28163 | 7.3080 8.3964 | 0.013 | 0.0016 |
| Our DFT code | r2scan+rvv10 (spin) | 500 | Tl3Yb5F24 | 12.010 | 26 | −122843.63486 | 7.2222 8.2742 | 0.440 | 0.0067 |
| Our DFT code | r2scan+rvv10 (spin) | 500 | Tl3Yb5F24 | 12.092 | 26 | −122843.64663 | 7.1083 8.1653 | 0.105 | 0.0083 |
| Our DFT code | r2scan+rvv10 (spin) | 500 | Tl3Yb5F24 | 12.120 | 26 | −122843.64840 | 7.0736 8.1275 | −0.006 | 0.0122 |
| Our DFT code | r2scan+rvv10 (spin) | 500 | Tl3Yb5F24 | 12.345 | 26 | −122842.98286 | 6.8637 7.8295 | 0.240 | 0.0046 |
| Our DFT code | r2scan+rvv10 (spin) | 500 | Tl3Yb5F24 | 12.345 | 51 | −122842.98288 | 6.8654 7.8299 | 0.240 | 0.0044 |
| Our DFT code | r2scan+rvv10 (spin) | 500 | Tl3Yb5F24 | 12.461 | 51 | −122843.03518 | 6.7314 7.7015 | −0.142 | 0.0054 |
| Our DFT code | r2scan+rvv10 (spin) | 500 | Tl3Yb5F24 | 12.474 | 51 | −122843.05158 | 6.7010 7.6986 | −0.129 | 0.0120 |
| Our DFT code | r2scan+rvv10 (spin) | 500 | Tl3Yb5F24 | 12.451 | 51 | −122843.05219 | 6.7330 7.7272 | −0.024 | 0.0089 |
| Our DFT code | r2scan+rvv10 (spin) | 500 | Tl3Yb5F24 | 12.009 | 26 | −122843.98391 | 7.1927 8.2595 | −0.063 | 0.0043 |
| Our DFT code | r2scan+rvv10 (spin) | 500 | Tl3Yb5F24 | 11.996 | 26 | −122843.98341 | 7.2095 8.2774 | 0.019 | 0.0091 |
| Our DFT code | r2scan+rvv10 (spin) | 500 | Tl3Yb5F24 | 12.233 | 26 | −122843.30288 | 6.9541 7.9729 | 0.206 | 0.0111 |
| Our DFT code | r2scan+rvv10 (spin) | 500 | Tl3Yb5F24 | 12.306 | 26 | −122843.31901 | 6.8883 7.8758 | 0.029 | 0.0102 |
| Our DFT code | r2scan+rvv10 (spin) | 500 | Tl3Yb5F24 | 12.306 | 51 | −122843.31911 | 6.8884 7.8764 | 0.029 | 0.0103 |
| Our DFT code | r2scan+rvv10 (spin) | 500 | Tl3Yb5F24 | 12.352 | 51 | −122843.32724 | 6.8355 7.8246 | −0.054 | 0.0023 |
| Our DFT code | r2scan+rvv10 (spin) | 500 | Tl3Yb5F24 | 12.343 | 51 | −122843.32684 | 6.8477 7.8383 | 0.013 | 0.0098 |
| Our DFT code | r2scan+rvv10 (spin) | 500 | Tl3Yb5F24 | 12.343 | 51 | −122843.32596 | 6.8341 7.8380 | 0.007 | 0.0087 |
| Our DFT code | r2scan+rvv10 (spin) | 500 | Tl3Yb5F24 | 12.058 | 26 | −122843.81977 | 7.1455 8.2011 | −0.023 | 0.0043 |
| Our DFT code | r2scan+rvv10 (spin) | 500 | Tl3Yb5F24 | 12.231 | 26 | −122843.47759 | 6.9627 7.9751 | 0.048 | 0.0012 |
| Our DFT code | r2scan+rvv10 (spin) | 500 | Tl3Yb5F24 | 12.236 | 26 | −122843.47834 | 6.9544 7.9665 | −0.019 | 0.0102 |
